# Thermal conductivity of the lattice: BaEuZnBr6, polymorph S271

The nominal charges in BaEuZnBr6 are Ba +2, Eu +2, Zn +2 and Br -1.

Thermal conductivity of the lattice of polymorph S271, from three-phonon and isotope scattering in the learned potential (phono3py, relaxation times, with the terms between branches)
| T (K) | Mean over directions (W/(m K)) | Share from coherence between branches |
| --- | --- | --- |
| 100 | 0.942 | 17% |
| 200 | 0.584 | 35% |
| 300 | 0.469 | 46% |
| 600 | 0.349 | 63% |
| 900 | 0.304 | 72% |

At 300 K, in W/(m K)
| Mean | Error bar | Along a | Along b | Along c | Mean with 30 nm grains |
| --- | --- | --- | --- | --- | --- |
| 0.47 | ±0.12 | 0.513 | 0.513 | 0.383 | 0.402 |

Sources of the error bar of S271, added in quadrature
| Source | Arithmetic | Change (W/(m K)) |
| --- | --- | --- |
| Mesh, carried on to an endless one | (0.469 − 0.418)/(∛(147/50) − 1) | 0.118 |
| Range of the constants | 0.416 − 0.418 | −0.002 |

Diffusivity κ/C and effusivity √(κC) of S271, from the mean conductivity and the harmonic heat capacity
| T (K) | κ (W/(m K)) | C (MJ/(m³ K)) | Diffusivity (mm²/s) | Effusivity (W √s/(m² K)) |
| --- | --- | --- | --- | --- |
| 100 | 0.942 | 1.05 | 0.894 | 1000 |
| 300 | 0.469 | 1.25 | 0.375 | 770 |
| 600 | 0.349 | 1.27 | 0.274 | 670 |

The modes of S271 at 300 K, with medians weighted by the heat carried as particles
| Median frequency (THz) | Speed (km/s) | Lifetime (ps) | Mean free path (nm) |
| --- | --- | --- | --- |
| 0.7 | 1.30 | 6.8 | 9.2 |

Anharmonicity of S271
| T (K) | Width ÷ frequency, capped at 100%, mean by heat capacity | Heat capacity in overdamped modes | Anharmonic share of the rms force |
| --- | --- | --- | --- |
| 100 | 1.4% | 0.0% | 20% |
| 300 | 4.1% | 0.0% | 33% |
| 600 | 8.1% | 0.0% | 45% |

Limits and warnings
The bar is the mean's alone, and covers the mesh and the range of the third-order constants, but those constants weren't tested against DFT for S271. It doesn't cover the harmonic supercell's size, four-phonon scattering, the shift of frequencies with temperature or defects, which may matter more.
In S271 a coarser mesh changes the value at 300 K by −11%, so it isn't converged to better than that.
The potential has no spins, so magnetic order, its heat capacity and its coupling to the lattice are left out.
In S271 45% of the rms force at 600 K isn't harmonic, so its values at that temperature and above are rough.
For Eu in S271 41% of the rms force isn't harmonic at 300 K, so that element's motion is rough from there.
No separate long-range electric term is added to the phonons, so the splitting of longitudinal from transverse optical modes is missing at Γ and rough near it.
The values are for a perfect crystal, and assume that the phase survives at each temperature.

Wall time and hardware
The test of anharmonicity, the third-order constants and phono3py's three runs, in the learned potential, for S271 (36 atoms in the cell): 911 s on one H100 and 20 CPU cores, both shared with up to five other calculations.


The mesh misses the longest sound waves, which its part of the bar doesn't cover. In other structures that left the conductivity
  too low as a rule, most of all when cold.